# Carrier masses: MnAg2B12O21, polymorph S11

The nominal charges in MnAg2B12O21 are Mn +2, Ag +2, B +3 and O -2.

Band edges (VASP, r²SCAN+U without spin–orbit coupling; interpolated by BoltzTraP2)
| State | Share that it stands for at 300 K | k-points | Valence top (eV) | Conduction bottom (eV) | Gap (eV) | Fit's miss at held-out points (meV) |
| --- | --- | --- | --- | --- | --- | --- |
| S11 | 1.00 | 148 | 2.133 | 3.798 | 1.665 | 0.1 |

Spins
U − J is 1.6 eV on Mn d, as fixed by matching HSE06's moment in this compound. The moments were started parallel, which needn't be the lowest order, and the cell ended with 3.0 μB. That state is kept at every temperature. That parts the two spins' edges by 10 meV for holes and 884 meV for electrons. Once heat disorders the moments both spins would count alike, which can double a band's effective density of states and add up to (k/e) ln 2 to the size of its Seebeck coefficient.

Effective masses at 300 K and a net doping of 10¹⁷ per cm³, in mₑ (BoltzTraP2; the conductivity mass is the harmonic mean of three perpendicular axes; k and [u v w], a lattice direction within 8°, refer to the cell that was run, which may be oblique and unlike the conventional one, and directions in round brackets are Cartesian in its frame; ± is the largest change with a tenth of the k-points left out)
| State | Carriers | Edge at k | Valleys there, with spin | Band's width (eV) | Conductivity mass | Lightest | Heaviest | Density-of-states mass |
| --- | --- | --- | --- | --- | --- | --- | --- | --- |
| S11 | holes | (0.5, 0, 0.5) | 2 | 0.08 | 24.4 ± 0.1 | 13 along (0.34, −0.09, 0.94) | over 30 along (0.77, −0.55, −0.33) | 12 |
| S11 | electrons | (0, 0.5, 0.5) | 1 | 0.03 | over 30 | over 30 along [1 −2 2] | over 30 along (0.93, 0.35, −0.09) | flat |

The undoped crystal, with the gap for atoms at rest as these bands have it
| State | T (K) | Gap (eV) | N_c (per cm³) | N_v (per cm³) | Carriers of each kind (per cm³) |
| --- | --- | --- | --- | --- | --- |
| S11 | 300 | 1.67 | 1.8×10²¹ | 1.1×10²¹ | 1.5×10⁷ |
| S11 | 600 | 1.67 | 2.2×10²¹ | 2.4×10²¹ | 2.3×10¹⁴ |
| S11 | 900 | 1.67 | 2.3×10²¹ | 3.3×10²¹ | 6.0×10¹⁶ |

No mobility from the Boltzmann equation
For holes and electrons: Moments that heat has disordered would scatter the carriers and change their bands, which this calculation leaves out.

The open shells' filling is the one in which this run settled, from one start. If another filling lies lower, the gap could differ, and the masses by far more than their error bars.

Wall time and hardware
VASP, r²SCAN+U, the density and the bands at 148 k-points, with their fit; 36 atoms; 5462 s on 16 CPUs (AMD EPYC)
BoltzTraP2, four fits of the bands with their transport sums; 36 atoms; 22 s on 4 CPUs (AMD EPYC)
BoltzTraP2, one fit with the sums for the Hall factor; 36 atoms; 7 s on 16 CPUs (AMD EPYC)
